# Inelastic neutron scattering: Li2Pb3XeO9, polymorph S667

The nominal charges in Li2Pb3XeO9 are Li +1, Pb +4, Xe +4 and O -2.

Inelastic neutron scattering of polymorph S667: peaks of a powder's coherent one-phonon spectrum at 20 K, from the learned potential's phonons, averaged over Q from 2 to 10 1/Å
A peak is a bin, 1.30 meV wide, that stands over three combined standard errors above the dip between it and any higher one. The search starts after the first bin that lies wholly above 0.1 THz, and at most the ten highest are listed. The spectrum is highest at 1.9 meV, with S = 0.4971 ±0.0126, but that bin doesn't pass this test, so the table omits it.
| Energy (meV) | THz | S (fm² per meV and atom) | Standard error of S over ten batches of directions |
| --- | --- | --- | --- |
| 5.8 | 1.41 | 0.3152 | ±0.0048 |
| 8.4 | 2.04 | 0.2112 | ±0.0040 |
| 27.9 | 6.75 | 0.0408 | ±0.0011 |
| 34.4 | 8.32 | 0.0460 | ±0.0010 |
| 40.9 | 9.89 | 0.0231 | ±0.0005 |
| 43.5 | 10.52 | 0.0299 | ±0.0008 |
| 50.0 | 12.09 | 0.0248 | ±0.0008 |
| 57.8 | 13.97 | 0.0173 | ±0.0005 |
| 65.6 | 15.86 | 0.0132 | ±0.0006 |
| 81.2 | 19.62 | 0.0132 | ±0.0003 |

Limits and warnings
The bars cover the sampling alone. Incoherent scattering, absorption, scattering by several phonons and the modes' widths are left out, as is which Q and E an instrument can reach.
For these phonons DFT's structure of S667 was relaxed afresh in the learned potential, which changed it by 7.1% in volume and up to 1.15 Å in an atom's place. The phonons are those of the result, which can differ from the search's structure too.
With the force constants interpolated between the supercell's own wave vectors, S667 has imaginary modes down to 0.11i THz, which are left out of any sum that meets them. At q = (2/21, 1/21, −1/21) in the conventional cell's reciprocal axes, interpolation gives 0.11i THz, and a supercell that holds that wave vector gives 0.13 THz. So that mode is an artefact of the interpolation.
In S667 78% of the rms force at 100 K isn't harmonic, so its values at that temperature and above are rough.
No separate long-range electric term is added to the phonons, so the splitting of longitudinal from transverse optical modes is missing at Γ and rough near it.
The potential has no spins, and magnetic scattering is left out.

Wall time and hardware
The phonons, the pair distributions and the neutron spectra together, in the learned potential, for S667 (30 atoms in the cell): 59 s on one H100 and 20 CPU cores, both shared with up to five other calculations.
